# A search for the whole electrode reaction for S2: Ca2Hf3Se8S24

Its self-consistent runs, the preliminary ones and those for corrections included. Energies and band edges depend on the cutoff and k-points, and different programs and functionals share no zero
| Program | Functional | Cutoff (eV) | Cell | Å³/atom | k-points | Energy (eV) | Pressure (GPa) | Largest force (eV/Å) |
| --- | --- | --- | --- | --- | --- | --- | --- | --- |
| VASP | r2scan+rvv10 (spin) | 500 | Ca1S1 | 23.207 | 10 | −24.48434 |  | 0.0000 |
| VASP | r2scan+rvv10 | 600 | Ca1S1 | 22.828 | 8 | −24.48378 | −0.006 | 0.0000 |
| VASP | r2scan+rvv10 | 600 | Ca1S1 | 22.828 | 22 | −24.49353 | −0.056 | 0.0000 |
| VASP | r2scan+rvv10 (spin) | 500 | Hf2S6 | 21.549 | 14 | −153.12421 |  | 0.0966 |
| VASP | r2scan+rvv10 | 600 | Hf2S6 | 20.275 | 8 | −153.22002 | −0.002 | 0.0038 |
| VASP | r2scan+rvv10 | 600 | Hf2S6 | 20.275 | 40 | −153.18773 | 0.137 | 0.1270 |
| VASP | r2scan+rvv10 (spin) | 500 | Li2S1 | 15.193 | 10 | −20.48585 |  | 0.0000 |
| VASP | r2scan+rvv10 | 600 | Li2S1 | 15.218 | 8 | −20.48852 | 0.004 | 0.0000 |
| VASP | r2scan+rvv10 | 600 | Li2S1 | 15.218 | 22 | −20.49586 | −0.152 | 0.0000 |
| VASP | r2scan+rvv10 (spin) | 500 | Li2Se1 | 17.959 | 10 | −26.54861 |  | 0.0000 |
| VASP | r2scan+rvv10 | 600 | Li2Se1 | 17.710 | 8 | −26.54874 | −0.004 | 0.0000 |
| VASP | r2scan+rvv10 | 600 | Li2Se1 | 17.710 | 20 | −26.55889 | −0.231 | 0.0000 |
| VASP | r2scan+rvv10 (spin) | 500 | Hf2 | 22.527 | 21 | −94.95697 |  | 0.0000 |
| VASP | r2scan+rvv10 | 600 | Hf2 | 22.011 | 48 | −95.00720 | 0.012 | 0.0000 |
| VASP | r2scan+rvv10 (spin) | 500 | Hf2 | 22.011 | 95 | −94.98999 |  | 0.0000 |
| VASP | r2scan+rvv10 | 500 | Hf2 | 22.011 | 95 | −94.98999 |  | 0.0000 |
| VASP | r2scan+rvv10 | 600 | Hf2 | 22.011 | 198 | −95.00305 | 0.184 | 0.0000 |
